# The study of a defect in HSE06 for S58: Si3SnHgSe9

Its self-consistent runs, the preliminary ones and those for corrections included. Energies and band edges depend on the cutoff and k-points, and different programs and functionals share no zero. A gap that is reported also takes in k-points off these meshes
| Program | Functional | Cutoff (eV) | Cell | Å³/atom | k-points | Energy (eV) | Band edges on its mesh (eV) | Pressure (GPa) | Largest force (eV/Å) |
| --- | --- | --- | --- | --- | --- | --- | --- | --- | --- |
| Our DFT code | r2scan+rvv10 | 500 | Hg2Sn2Si6Se18 | 27.254 | 10 | −142148.78457 | 5.9156 7.4682 | −0.067 | 0.0352 |
| Our DFT code | r2scan+rvv10 | 500 | Hg2Sn2Si6Se18 | 27.185 | 10 | −142148.78661 | 5.9335 7.5111 | −0.000 | 0.0024 |
| Our DFT code | r2scan+rvv10 | 500 | Hg2Sn2Si6Se18 | 27.185 | 32 | −142148.79029 | 5.9332 7.5110 | 0.000 | 0.0043 |
| Our DFT code | r2scan (the frozen core as stored) | 500 | Hg2Sn2Si6Se18 | 27.185 | 10 | −142185.69210 | 5.9460 7.5390 | 0.703 | 0.0723 |
| Our DFT code | r2scan (the frozen core as stored) | 500 | Hg2Sn2Si6Se18 | 27.185 | 32 | −142185.69562 | 5.9457 7.5390 | 0.703 | 0.0712 |
| Our DFT code | r2scan (the frozen core as stored) | 500 | Hg2Sn2Si6Se18 | 27.185 | 32 | −142185.69562 | 5.9457 7.5390 |  |  |
| Our DFT code | hse06 (the frozen core as stored) | 500 | Hg2Sn2Si6Se18 | 27.185 | 5 | −141988.75886 | 5.6565 7.7462 |  |  |
| Our DFT code | r2scan (the frozen core as stored) | 500 | Hg2Sn2Si6Se18 | 27.185 | 16 | −142185.69507 | 5.9457 7.5390 | 0.703 | 0.0713 |
| VASP | r2scan | 330 | Hg2Sn2Si6Se18 | 27.185 | 16 | −470.31974 |  | 0.652 | 0.0686 |
| VASP | r2scan+rvv10 | 330 | Hg2Sn2Si6Se18 | 27.185 | 16 | −465.55036 |  | 0.024 | 0.0583 |
| Our DFT code | r2scan | 500 | Hg2Sn2Si6Se18 | 27.185 | 10 | −142185.68903 | 5.9495 7.5449 | 0.746 | 0.0586 |
| Our DFT code | r2scan | 500 | Hg2Sn2Si6Se18 | 27.185 | 32 | −142185.69254 | 5.9491 7.5449 | 0.747 | 0.0564 |
| Our DFT code | r2scan | 500 | Hg2Sn2Si6Se18 | 27.185 | 10 | −142185.68903 | 5.9495 7.5449 |  |  |
| Our DFT code | r2scan | 500 | Hg2Sn2Si6Se18 | 27.185 | 14 | −142185.69087 | 5.9493 7.5449 |  |  |

Its other runs
| Program | Run | Functional | Cutoff or basis | Atoms | k-mesh | Charge | Energy (eV) | Levels round the gap (eV) |
| --- | --- | --- | --- | --- | --- | --- | --- | --- |
| VASP | supercell | pbesol | 300 eV | 84 | one point |  | −368.04528 | 2.016 2.108 3.742 3.750 |
| VASP | supercell | pbesol | 300 eV | 84 | one point | +2 | −377.02746 | 2.031 2.058 2.921 3.755 |
| VASP | supercell | pbesol | 300 eV | 84 | one point | +2 | −376.98102 | 2.013 2.054 2.892 3.738 |
| VASP | supercell | pbesol | 300 eV | 84 | one point |  | −371.76016 | 2.119 2.650 3.752 3.775 |
| VASP | supercell | pbesol | 300 eV | 84 | one point |  | −371.52682 | 2.175 2.682 3.774 3.792 |
| VASP | supercell | pbesol | 300 eV | 84 | one point |  | −371.75925 | 2.123 2.665 3.750 3.773 |
| VASP | supercell | pbesol | 300 eV | 84 | one point |  | −371.75890 | 2.123 2.663 3.754 3.773 |
| VASP | supercell | pbesol | 300 eV | 84 | one point |  | −371.76079 | 2.123 2.659 3.751 3.768 |
| VASP | supercell | pbesol | 300 eV | 84 | one point | +1 | −374.45052 | 2.060 2.550 3.757 3.799; 2.031 2.071 2.751 3.762 |
| VASP | supercell | pbesol | 300 eV | 84 | one point | +1 | −374.45532 | 2.059 2.537 3.761 3.803; 2.028 2.069 2.736 3.767 |
| VASP | supercell | pbesol | 300 eV | 84 | one point | +1 | −374.45209 | 2.060 2.554 3.758 3.798; 2.031 2.071 2.753 3.763 |
| VASP | supercell | r2scan+rvv10 | 330 eV | 84 | one point |  | −1396.53045 | 2.011 2.132 4.073 4.075 |
| VASP | supercell | r2scan+rvv10 | 330 eV | 84 | one point | +2 | −1377.42545 | 2.053 2.085 3.237 4.112 |
| VASP | supercell | r2scan+rvv10 | 330 eV | 84 | one point |  | −1371.68509 | 2.171 2.814 4.116 4.135 |
| VASP | supercell | r2scan+rvv10 | 330 eV | 84 | one point | +1 | −1374.61182 | 2.102 2.622 4.112 4.167; 2.049 2.112 3.071 4.121 |
| VASP | supercell | pbesol | 300 eV | 84 | one point |  | −368.04639 | 2.022 2.109 3.742 3.751 |
| VASP | supercell | hse06 | 330 eV | 84 | one point | +2 | −427.08769 | 1.694 1.729 3.477 4.403 |
| VASP | supercell | hse06 | 330 eV | 84 | one point |  | −417.28570 | 1.696 1.802 4.343 4.347 |
| VASP | supercell | hse06 | 330 eV | 84 | one point | +1 | −424.21766 | 1.760 2.415 4.396 4.442; 1.715 1.776 3.244 4.403 |
| VASP | supercell | hse06 | 330 eV | 84 | one point |  | −421.30413 | 1.844 2.602 4.384 4.404 |
